# A swap for F1-1: NaTi3Al3Br4Cl18

Its self-consistent runs, the preliminary ones and those for corrections included. Energies and band edges depend on the cutoff and k-points, and different programs and functionals share no zero. A gap that is reported also takes in k-points off these meshes
| Program | Functional | Cutoff (eV) | Cell | Å³/atom | k-points | Energy (eV) | Band edges on its mesh (eV) | Pressure (GPa) | Largest force (eV/Å) |
| --- | --- | --- | --- | --- | --- | --- | --- | --- | --- |
| Our DFT code | r2scan+rvv10 | 500 | Na2Al6Ti6Br8Cl36 | 30.002 | 6 | −82653.13394 | 0.3053 3.1090 | 0.071 | 0.0363 |
| Our DFT code | r2scan+rvv10 | 500 | Na2Al6Ti6Br8Cl36 | 30.013 | 6 | −82653.13606 | 0.3072 3.1008 | 0.000 | 0.0010 |
| Our DFT code | r2scan+rvv10 | 500 | Na2Al6Ti6Br8Cl36 | 30.013 | 14 | −82653.13609 | 0.3076 3.1005 | 0.000 | 0.0010 |
| Our DFT code | r2scan+rvv10 | 500 | Na4Al12Ti12Br16Cl72 | 30.013 | 2 | −165305.72169 | 0.4700 2.1102 | −0.025 | 0.0089 |
| Our DFT code | r2scan+rvv10 (spin) | 500 | Na4Al12Ti12Br16Cl72 | 30.013 | 2 | −165305.72169 | 0.4700 2.1102 | −0.025 | 0.0089 |
| Our DFT code | r2scan+rvv10 | 500 | Na4Ti12Al12Br16Cl72 | 30.013 | 2 | −165305.71365 | 0.3788 2.1605 | −0.013 | 0.0089 |
| Our DFT code | r2scan+rvv10 (spin) | 500 | Na4Ti12Al12Br16Cl72 | 30.013 | 2 | −165305.71365 | 0.3788 2.1605 | −0.013 | 0.0089 |
| Our DFT code | r2scan+rvv10 | 500 | Na4Al12Ti12Br16Cl72 | 30.013 | 2 | −165305.65891 | 0.6732 2.1504 | −0.004 | 0.0176 |
| Our DFT code | r2scan+rvv10 (spin) | 500 | Na4Al12Ti12Br16Cl72 | 30.013 | 2 | −165305.65891 | 0.6732 2.1505 | −0.004 | 0.0176 |
| Our DFT code | r2scan+rvv10 | 500 | Na2Al6Ti6Br8Cl36 | 30.013 | 10 | −82653.13612 | 0.3072 3.1008 | −0.000 | 0.0010 |
| Our DFT code | r2scan+rvv10 | 500 | Na2Al6Ti6Br8Cl36 | 30.013 | 6 | −82653.13606 | 0.3072 3.1008 |  |  |
| Our DFT code | r2scan+rvv10 | 500 | Na2Al6Ti6Br8Cl36 | 30.013 | 4 | −82653.13601 | 0.3072 3.1008 | 0.000 | 0.0010 |
| Our DFT code | r2scan+rvv10 | 500 | Na4Al12Ti12Br16Cl72 | 30.013 | 6 | −165305.72189 | 0.4702 2.1102 | −0.025 | 0.0089 |
| Our DFT code | r2scan+rvv10 | 500 | Na4Ti12Al12Br16Cl72 | 30.013 | 6 | −165305.71389 | 0.3788 2.1604 | −0.013 | 0.0088 |
| Our DFT code | r2scan+rvv10 | 500 | Na4Al12Ti12Br16Cl72 | 30.013 | 6 | −165305.65913 | 0.6732 2.1503 | −0.004 | 0.0176 |
| Our DFT code | r2scan+rvv10 | 500 | Na4Al12Ti12Br16Cl72 | 30.013 | 2 | −165306.27141 | 0.3074 3.1012 | 0.001 | 0.0099 |
| Our DFT code | r2scan+rvv10 | 500 | Na4Al12Ti12Br16Cl72 | 30.013 | 6 | −165306.27162 | 0.3074 3.1012 | 0.001 | 0.0099 |
